# HSE06 under pressure for F2-1: TaVAu2O6

Its self-consistent runs, the preliminary ones and those for corrections included. Energies and band edges depend on the cutoff and k-points, and different programs and functionals share no zero. A gap that is reported also takes in k-points off these meshes
| Program | Functional | Cutoff (eV) | Cell | Å³/atom | k-points | Energy (eV) | Band edges on its mesh (eV) | Pressure (GPa) | Largest force (eV/Å) |
| --- | --- | --- | --- | --- | --- | --- | --- | --- | --- |
| Our DFT code | r2scan+rvv10 | 500 | Au4Ta2V2O12 | 13.321 | 44 | −85184.44920 | 10.7024 11.5883 | −0.315 | 0.0012 |
| Our DFT code | r2scan+rvv10 | 500 | Au4Ta2V2O12 | 13.454 | 44 | −85184.41344 | 10.5043 11.3473 | −1.930 | 0.0004 |
| Our DFT code | r2scan+rvv10 | 500 | Au4Ta2V2O12 | 13.454 | 44 | −85184.44004 | 10.5428 11.4266 | −1.010 | 0.0013 |
| Our DFT code | r2scan+rvv10 | 500 | Au4Ta2V2O12 | 13.454 | 44 | −85184.42762 | 10.4881 11.4342 | −1.560 | 0.0006 |
| Our DFT code | r2scan+rvv10 | 500 | Au4Ta2V2O12 | 13.321 | 44 | −85184.44418 | 10.7132 11.5893 | −0.162 | 0.0018 |
| Our DFT code | r2scan+rvv10 | 500 | Au4Ta2V2O12 | 13.057 | 44 | −85184.42705 | 11.0389 11.9187 | 1.347 | 0.0006 |
| Our DFT code | r2scan+rvv10 | 500 | Au4Ta2V2O12 | 13.590 | 44 | −85184.41832 | 10.3730 11.2635 | −1.817 | 0.0012 |
| Our DFT code | hse06 | 500 | Au4Ta2V2O12 | 13.321 | 20 | −85108.20137 | 10.4433 11.9519 |  |  |
| Our DFT code | r2scan+rvv10 | 500 | Au4Ta2V2O12 | 13.057 | 30 | −85184.42687 | 10.8823 11.9548 |  |  |
| Our DFT code | r2scan+rvv10 | 500 | Au4Ta2V2O12 | 13.321 | 30 | −85184.44902 | 10.5657 11.6227 |  |  |
| Our DFT code | r2scan+rvv10 | 500 | Au4Ta2V2O12 | 13.590 | 30 | −85184.41819 | 10.2537 11.2943 |  |  |
| Our DFT code | hse06 | 500 | Au4Ta2V2O12 | 13.057 | 20 | −85108.07375 | 10.7918 12.2976 |  |  |
| Our DFT code | hse06 | 500 | Au4Ta2V2O12 | 13.321 | 20 | −85108.20711 | 10.4577 11.9691 |  |  |
| Our DFT code | hse06 | 500 | Au4Ta2V2O12 | 13.590 | 20 | −85108.28685 | 10.1299 11.6463 |  |  |
